# A search under pressure: RbMg2Tl4HgI10

DFT here is VASP in r²SCAN+rVV10.

S334 at 5 GPa, as DFT relaxed it:
Cm; a 40.561, b 4.272, c 13.146, α 90.0, β 98.9, γ 90.0
Rb 2a 0.316 0.000 0.978
Rb 2a 0.053 0.000 0.503
Mg 2a 0.136 0.500 0.713
Mg 2a 0.039 0.500 0.167
Mg 2a 0.298 0.500 0.296
Mg 2a 0.397 0.500 0.835
Tl 2a 0.228 0.000 0.895
Tl 2a 0.204 0.000 0.118
Tl 2a 0.435 0.000 0.162
Tl 2a 0.377 0.000 0.515
Tl 2a 0.269 0.000 0.604
Tl 2a 0.002 0.000 0.844
Tl 2a 0.118 0.000 0.033
Tl 2a 0.165 0.000 0.407
Hg 2a 0.217 0.500 0.505
Hg 2a 0.459 0.000 0.492
I 2a 0.423 0.500 0.366
I 2a 0.273 0.500 0.790
I 2a 0.011 0.500 0.649
I 2a 0.160 0.500 0.221
I 2a 0.353 0.000 0.755
I 2a 0.380 0.500 0.037
I 2a 0.318 0.500 0.509
I 2a 0.343 0.000 0.258
I 2a 0.082 0.000 0.251
I 2a 0.058 0.500 0.970
I 2a 0.116 0.500 0.501
I 2a 0.093 0.000 0.757
I 2a 0.442 0.000 0.905
I 2a 0.429 0.500 0.658
I 2a 0.267 0.500 0.093
I 2a 0.252 0.000 0.334
I 2a 0.493 0.500 0.097
I 2a 0.007 0.500 0.341
I 2a 0.166 0.500 0.919
I 2a 0.183 0.000 0.677
Rb has 8 I at 3.36–3.70 Å; Mg has 6 I at 2.78–2.95 Å; Tl has 7 to 9 I at 3.14–4.04 Å; Hg has 4 or 8 I at 2.74–4.08 Å.

VASP's OSZICAR for S334 at 5 GPa, and the stress from its OUTCAR, to which the script adds a correction for the finite basis (the Pulay stress):
       N       E                     dE             d eps       ncg     rms          rms(c)
DAV:   1     0.418467578540E+04    0.41847E+04   -0.15551E+05  3536   0.179E+03
DAV:   2    -0.130059106058E+03   -0.43147E+04   -0.40778E+04  3432   0.588E+02
DAV:   3    -0.103708394002E+04   -0.90702E+03   -0.83372E+03  5340   0.326E+02
DAV:   4    -0.116249386696E+04   -0.12541E+03   -0.12316E+03  5656   0.138E+02
DAV:   5    -0.116844439290E+04   -0.59505E+01   -0.59124E+01  5608   0.356E+01
DAV:   6    -0.116909821072E+04   -0.65382E+00   -0.65311E+00  5760   0.761E+00    0.113E+02
DAV:   7    -0.108673008093E+04    0.82368E+02   -0.24326E+01  4608   0.307E+01    0.631E+01
DAV:   8    -0.108543875823E+04    0.12913E+01   -0.15607E+00  6000   0.474E+00    0.329E+01
DAV:   9    -0.108389218708E+04    0.15466E+01   -0.20153E+00  5600   0.561E+00    0.206E+01
DAV:  10    -0.108456480454E+04   -0.67262E+00   -0.93508E+00  5496   0.134E+01    0.254E+01
DAV:  11    -0.108547915376E+04   -0.91435E+00   -0.60577E+00  4696   0.480E+00    0.270E+01
DAV:  12    -0.108558712636E+04   -0.10797E+00   -0.40267E-01  5800   0.229E+00    0.265E+01
DAV:  13    -0.108384508722E+04    0.17420E+01   -0.20071E+00  5024   0.708E+00    0.155E+01
DAV:  14    -0.108374777888E+04    0.97308E-01   -0.13794E+00  5336   0.276E+00    0.918E+00
DAV:  15    -0.108370342191E+04    0.44357E-01   -0.14973E-01  5456   0.123E+00    0.714E+00
DAV:  16    -0.108366163502E+04    0.41787E-01   -0.68814E-02  5400   0.102E+00    0.328E+00
DAV:  17    -0.108365848397E+04    0.31511E-02   -0.72133E-02  4732   0.939E-01    0.130E+00
DAV:  18    -0.108366051581E+04   -0.20318E-02   -0.13829E-02  5208   0.418E-01    0.112E+00
DAV:  19    -0.108365984588E+04    0.66993E-03   -0.15616E-03  5416   0.232E-01    0.121E+00
DAV:  20    -0.108366016590E+04   -0.32002E-03   -0.60861E-04  4984   0.130E-01    0.138E+00
DAV:  21    -0.108365726590E+04    0.29000E-02   -0.62980E-03  5136   0.472E-01    0.116E+00
DAV:  22    -0.108365781893E+04   -0.55302E-03   -0.49258E-03  4728   0.176E-01    0.166E+00
DAV:  23    -0.108365778910E+04    0.29832E-04   -0.46348E-04  5152   0.770E-02    0.182E+00
DAV:  24    -0.108365777764E+04    0.11458E-04   -0.34076E-05  3128   0.209E-02    0.185E+00
DAV:  25    -0.108365782340E+04   -0.45766E-04   -0.78076E-06  2208   0.160E-02    0.196E+00
DAV:  26    -0.108365751573E+04    0.30768E-03   -0.32583E-04  4800   0.850E-02    0.713E-01
DAV:  27    -0.108365753774E+04   -0.22011E-04   -0.11417E-03  4680   0.105E-01    0.117E+00
DAV:  28    -0.108365757103E+04   -0.33292E-04   -0.25328E-04  4112   0.535E-02    0.889E-01
DAV:  29    -0.108365752057E+04    0.50461E-04   -0.25143E-05  2848   0.439E-02    0.842E-01
DAV:  30    -0.108365744603E+04    0.74540E-04   -0.33653E-04  4536   0.104E-01    0.285E-01
DAV:  31    -0.108365745614E+04   -0.10108E-04   -0.12504E-04  4248   0.383E-02    0.156E-01
DAV:  32    -0.108365745674E+04   -0.60113E-06   -0.55913E-06  2000   0.122E-02
   1 F= -.10836575E+04 E0= -.10836575E+04  d E =-.127250E-20
  in kB      50.22456    47.89566    52.01167    -0.00000     0.00000    -0.33646
  external pressure =       50.04 kB  Pullay stress =        0.00 kB

S377 at 5 GPa, as DFT relaxed it:
P1; a 4.316, b 13.243, c 20.101, α 81.2, β 83.9, γ 90.0
Rb 0.812 0.841 0.423
Rb 0.974 0.406 0.100
Mg 0.444 0.712 0.159
Mg 0.348 0.169 0.350
Mg 0.607 0.296 0.832
Mg 0.706 0.836 0.636
Tl 0.038 0.894 0.971
Tl 0.015 0.116 0.018
Tl 0.242 0.164 0.564
Tl 0.188 0.514 0.672
Tl 0.125 0.978 0.797
Tl 0.081 0.612 0.884
Tl 0.861 0.500 0.326
Tl 0.929 0.033 0.190
Hg 0.531 0.520 0.984
Hg 0.266 0.492 0.511
I 0.733 0.368 0.581
I 0.584 0.794 0.879
I 0.323 0.645 0.402
I 0.470 0.213 0.108
I 0.162 0.756 0.724
I 0.686 0.035 0.674
I 0.628 0.507 0.791
I 0.151 0.257 0.743
I 0.891 0.252 0.265
I 0.368 0.977 0.311
I 0.422 0.505 0.203
I 0.901 0.757 0.246
I 0.251 0.909 0.546
I 0.737 0.660 0.572
I 0.578 0.093 0.891
I 0.060 0.336 0.927
I 0.801 0.102 0.446
I 0.317 0.343 0.414
I 0.476 0.914 0.095
I 0.992 0.675 0.062
Rb has 7 or 9 I at 3.33–3.88 Å; Mg has 6 I at 2.75–2.98 Å; Tl has 7 to 9 I at 3.19–3.96 Å; Hg has 4 or 6 I at 2.73–3.90 Å.

VASP's OSZICAR for S377 at 5 GPa, and the stress from its OUTCAR, to which the script adds a correction for the finite basis (the Pulay stress):
       N       E                     dE             d eps       ncg     rms          rms(c)
DAV:   1    -0.108375287752E+04   -0.10838E+04   -0.98775E+00  9856   0.189E+01    0.198E+01
DAV:   2    -0.108365576341E+04    0.97114E-01   -0.19314E+00 10360   0.667E+00    0.152E+01
DAV:   3    -0.108358858036E+04    0.67183E-01   -0.51130E-01 10320   0.485E+00    0.236E+00
DAV:   4    -0.108359266817E+04   -0.40878E-02   -0.26312E-01 10232   0.269E+00    0.240E+00
DAV:   5    -0.108359480042E+04   -0.21323E-02   -0.34566E-02 12336   0.629E-01    0.347E+00
DAV:   6    -0.108359588204E+04   -0.10816E-02   -0.42439E-03 12064   0.280E-01    0.220E+00
DAV:   7    -0.108359530503E+04    0.57701E-03   -0.36072E-03 10440   0.303E-01    0.364E+00
DAV:   8    -0.108359424986E+04    0.10552E-02   -0.39016E-03 10232   0.249E-01    0.441E+00
DAV:   9    -0.108359377385E+04    0.47602E-03   -0.17288E-03 10456   0.152E-01    0.303E+00
DAV:  10    -0.108359360235E+04    0.17149E-03   -0.10493E-03 11624   0.112E-01    0.799E-01
DAV:  11    -0.108359362069E+04   -0.18335E-04   -0.18393E-04  9344   0.729E-02    0.100E+00
DAV:  12    -0.108359360914E+04    0.11551E-04   -0.28967E-05  5096   0.237E-02    0.781E-01
DAV:  13    -0.108359358830E+04    0.20843E-04   -0.11310E-04  8416   0.386E-02    0.761E-02
DAV:  14    -0.108359358980E+04   -0.15084E-05   -0.28756E-05  4832   0.231E-02
   1 F= -.10835936E+04 E0= -.10835936E+04  d E =-.147860E-36
  in kB      47.31378    49.75289    50.28184     0.00212     0.12104     0.04666
  external pressure =       49.12 kB  Pullay stress =        0.00 kB

S319 at 5 GPa, as DFT relaxed it:
P1; a 4.321, b 13.146, c 20.207, α 98.5, β 96.0, γ 90.1
Rb 0.716 0.493 0.681
Rb 0.815 0.396 0.910
Mg 0.279 0.704 0.848
Mg 0.179 0.162 0.652
Mg 0.444 0.287 0.171
Mg 0.543 0.829 0.367
Tl 0.873 0.886 0.034
Tl 0.849 0.108 0.984
Tl 0.069 0.152 0.439
Tl 0.012 0.500 0.337
Tl 0.959 0.969 0.206
Tl 0.915 0.601 0.124
Tl 0.651 0.839 0.578
Tl 0.762 0.019 0.810
Hg 0.880 0.493 0.505
Hg 0.367 0.517 0.022
I 0.541 0.349 0.416
I 0.418 0.785 0.126
I 0.176 0.642 0.598
I 0.304 0.202 0.892
I 0.997 0.747 0.281
I 0.519 0.026 0.328
I 0.457 0.497 0.217
I 0.989 0.245 0.259
I 0.725 0.242 0.737
I 0.201 0.964 0.688
I 0.270 0.495 0.807
I 0.734 0.749 0.760
I 0.087 0.898 0.458
I 0.542 0.653 0.432
I 0.412 0.084 0.111
I 0.895 0.328 0.077
I 0.635 0.092 0.559
I 0.182 0.335 0.583
I 0.311 0.907 0.909
I 0.829 0.667 0.943
Rb has 7 or 8 I at 3.30–3.75 Å; Mg has 6 I at 2.75–2.99 Å; Tl has 7 to 9 I at 3.17–4.00 Å; Hg has 4 or 6 I at 2.72–3.97 Å.

VASP's OSZICAR for S319 at 5 GPa, and the stress from its OUTCAR, to which the script adds a correction for the finite basis (the Pulay stress):
       N       E                     dE             d eps       ncg     rms          rms(c)
DAV:   1    -0.108368463165E+04   -0.10837E+04   -0.94537E+00  9880   0.180E+01    0.206E+01
DAV:   2    -0.108365179077E+04    0.32841E-01   -0.19465E+00 10032   0.630E+00    0.166E+01
DAV:   3    -0.108359493916E+04    0.56852E-01   -0.51081E-01 10032   0.461E+00    0.421E+00
DAV:   4    -0.108359660563E+04   -0.16665E-02   -0.26360E-01 10056   0.281E+00    0.259E+00
DAV:   5    -0.108359851444E+04   -0.19088E-02   -0.35439E-02 11688   0.650E-01    0.377E+00
DAV:   6    -0.108359950371E+04   -0.98927E-03   -0.61038E-03 12176   0.322E-01    0.186E+00
DAV:   7    -0.108359882761E+04    0.67610E-03   -0.25109E-03 10512   0.243E-01    0.256E+00
DAV:   8    -0.108359773917E+04    0.10884E-02   -0.24240E-03 10832   0.203E-01    0.338E+00
DAV:   9    -0.108359735421E+04    0.38496E-03   -0.18300E-03 10488   0.173E-01    0.255E+00
DAV:  10    -0.108359728391E+04    0.70294E-04   -0.42842E-04 11504   0.761E-02    0.159E+00
DAV:  11    -0.108359727155E+04    0.12366E-04   -0.39367E-05  5752   0.274E-02    0.141E+00
DAV:  12    -0.108359722812E+04    0.43431E-04   -0.71104E-05  7880   0.376E-02    0.872E-01
DAV:  13    -0.108359720170E+04    0.26418E-04   -0.11788E-04  8472   0.415E-02    0.118E-01
DAV:  14    -0.108359720200E+04   -0.30378E-06   -0.25435E-05  5016   0.253E-02
   1 F= -.10835972E+04 E0= -.10835972E+04  d E =-.676579E-49
  in kB      47.37979    50.94885    50.14669    -0.11837    -0.06311    -0.14306
  external pressure =       49.49 kB  Pullay stress =        0.00 kB

Tl4HgI6 at 5 GPa, as DFT relaxed it:
P4/mnc; a 8.741, b 8.741, c 9.027, α 90.0, β 90.0, γ 90.0
Tl 8g 0.359 0.859 0.250
Hg 2a 0.000 0.000 0.000
I 8h 0.673 0.850 0.000
I 4e 0.000 0.000 0.302
Tl has 8 I at 3.33–3.55 Å; Hg has 6 I at 2.73–3.15 Å.

VASP's OSZICAR for Tl4HgI6 at 5 GPa, and the stress from its OUTCAR, to which the script adds a correction for the finite basis (the Pulay stress):
       N       E                     dE             d eps       ncg     rms          rms(c)
DAV:   1    -0.822862271723E+03   -0.82286E+03   -0.50625E+00  2688   0.137E+01    0.385E+00
DAV:   2    -0.822858180040E+03    0.40917E-02   -0.45143E-01  2824   0.418E+00    0.285E+00
DAV:   3    -0.822853111270E+03    0.50688E-02   -0.60066E-02  2776   0.145E+00    0.119E+00
DAV:   4    -0.822854001405E+03   -0.89014E-03   -0.53451E-03  3256   0.415E-01    0.443E-01
DAV:   5    -0.822854035657E+03   -0.34252E-04   -0.10930E-03  3000   0.164E-01    0.105E-01
DAV:   6    -0.822854029780E+03    0.58773E-05   -0.14102E-04  2544   0.633E-02    0.401E-02
DAV:   7    -0.822854033492E+03   -0.37120E-05   -0.22791E-05  1784   0.195E-02
   1 F= -.82285403E+03 E0= -.82285403E+03  d E =-.184675E-15
  in kB      50.00625    50.00625    49.91711     0.00000     0.00000     0.00000
  external pressure =       49.98 kB  Pullay stress =        0.00 kB

MgTl4I6 at 5 GPa, as DFT relaxed it:
P4/mnc; a 8.542, b 8.542, c 9.345, α 90.0, β 90.0, γ 90.0
Mg 2b 0.500 0.500 0.000
Tl 8g 0.862 0.362 0.250
I 8h 0.190 0.351 0.000
I 4e 0.500 0.500 0.296
Mg has 6 I at 2.77–2.94 Å; Tl has 8 I at 3.31–3.65 Å.

VASP's OSZICAR for MgTl4I6 at 5 GPa, and the stress from its OUTCAR, to which the script adds a correction for the finite basis (the Pulay stress):
       N       E                     dE             d eps       ncg     rms          rms(c)
DAV:   1    -0.738570642415E+03   -0.73857E+03   -0.48967E+00  1920   0.134E+01    0.366E+00
DAV:   2    -0.738577693330E+03   -0.70509E-02   -0.54795E-01  2440   0.446E+00    0.308E+00
DAV:   3    -0.738569301281E+03    0.83920E-02   -0.71067E-02  2120   0.148E+00    0.622E-01
DAV:   4    -0.738569548031E+03   -0.24675E-03   -0.84747E-03  2512   0.412E-01    0.461E-01
DAV:   5    -0.738569580677E+03   -0.32647E-04   -0.28422E-04  2208   0.602E-02    0.307E-01
DAV:   6    -0.738569449940E+03    0.13074E-03   -0.34686E-04  1928   0.926E-02    0.106E-01
DAV:   7    -0.738569461243E+03   -0.11303E-04   -0.10264E-04  1904   0.303E-02    0.346E-02
DAV:   8    -0.738569460487E+03    0.75597E-06   -0.25214E-06  1008   0.101E-02
   1 F= -.73856946E+03 E0= -.73856946E+03  d E =-.212863E-58
  in kB      49.37885    49.37885    49.55320     0.00000     0.00000    -0.00000
  external pressure =       49.44 kB  Pullay stress =        0.00 kB

MgI2 at 5 GPa, as DFT relaxed it:
P-3m1; a 3.986, b 3.986, c 6.371, α 90.0, β 90.0, γ 120.0
Mg 1a 0.000 0.000 0.000
I 2d 0.667 0.333 0.260
Mg has 6 I at 2.84 Å.

VASP's OSZICAR for MgI2 at 5 GPa, and the stress from its OUTCAR, to which the script adds a correction for the finite basis (the Pulay stress):
       N       E                     dE             d eps       ncg     rms          rms(c)
DAV:   1    -0.561826843784E+02   -0.56183E+02   -0.82130E-01  1968   0.285E+00    0.244E+00
DAV:   2    -0.561803845697E+02    0.22998E-02   -0.21662E-02  2640   0.475E-01    0.150E+00
DAV:   3    -0.561798250560E+02    0.55951E-03   -0.70034E-03  2304   0.227E-01    0.227E-01
DAV:   4    -0.561797616107E+02    0.63445E-04   -0.37578E-04  2464   0.674E-02    0.100E-01
DAV:   5    -0.561797754938E+02   -0.13883E-04   -0.82029E-05  2400   0.263E-02    0.474E-02
DAV:   6    -0.561797721638E+02    0.33300E-05   -0.12477E-05  2448   0.108E-02    0.122E-02
DAV:   7    -0.561797719432E+02    0.22066E-06   -0.42185E-07  1920   0.247E-03
   1 F= -.56179772E+02 E0= -.56179772E+02  d E =-.108873E-22
  in kB      49.08474    49.08474    49.77553    -0.00000     0.00000    -0.00000
  external pressure =       49.32 kB  Pullay stress =        0.00 kB

RbMgI3 at 5 GPa, as DFT relaxed it:
Pnma; a 9.523, b 4.185, c 15.734, α 90.0, β 90.0, γ 90.0
Rb 4c 0.423 0.250 0.328
Mg 4c 0.160 0.250 0.557
I 4c 0.707 0.750 0.287
I 4c 0.165 0.250 0.996
I 4c 0.531 0.250 0.108
Rb has 9 I at 3.45–3.87 Å; Mg has 6 I at 2.75–2.89 Å.

VASP's OSZICAR for RbMgI3 at 5 GPa, and the stress from its OUTCAR, to which the script adds a correction for the finite basis (the Pulay stress):
       N       E                     dE             d eps       ncg     rms          rms(c)
DAV:   1     0.509377292934E+03    0.50938E+03   -0.55921E+04  2944   0.134E+03
DAV:   2    -0.333509856754E+03   -0.84289E+03   -0.80107E+03  3720   0.215E+02
DAV:   3    -0.425339283200E+03   -0.91829E+02   -0.91389E+02  3592   0.762E+01
DAV:   4    -0.431575553020E+03   -0.62363E+01   -0.62314E+01  3896   0.131E+01
DAV:   5    -0.431701918036E+03   -0.12637E+00   -0.12630E+00  5432   0.253E+00
DAV:   6    -0.431704372632E+03   -0.24546E-02   -0.24545E-02  4072   0.368E-01    0.202E+02
DAV:   7    -0.400530111642E+03    0.31174E+02   -0.15808E+01  3632   0.818E+00    0.457E+01
DAV:   8    -0.400181472442E+03    0.34864E+00   -0.57585E-01  4768   0.172E+00    0.271E+01
DAV:   9    -0.399268550190E+03    0.91292E+00   -0.75467E-01  3784   0.262E+00    0.126E+01
DAV:  10    -0.398744499656E+03    0.52405E+00   -0.16873E+00  3840   0.372E+00    0.108E+01
DAV:  11    -0.398801383305E+03   -0.56884E-01   -0.62049E-01  3436   0.167E+00    0.811E+00
DAV:  12    -0.398837318937E+03   -0.35936E-01   -0.54221E-01  3428   0.238E+00    0.912E+00
DAV:  13    -0.398797693561E+03    0.39625E-01   -0.29828E-01  3216   0.152E+00    0.329E+00
DAV:  14    -0.398793643935E+03    0.40496E-02   -0.85629E-02  3440   0.731E-01    0.283E+00
DAV:  15    -0.398795631546E+03   -0.19876E-02   -0.12073E-02  3524   0.259E-01    0.252E+00
DAV:  16    -0.398799237736E+03   -0.36062E-02   -0.13718E-03  4268   0.944E-02    0.306E+00
DAV:  17    -0.398784664458E+03    0.14573E-01   -0.21543E-02  3612   0.507E-01    0.943E-01
DAV:  18    -0.398782194603E+03    0.24699E-02   -0.38113E-02  3536   0.441E-01    0.302E+00
DAV:  19    -0.398782640843E+03   -0.44624E-03   -0.41593E-03  3416   0.146E-01    0.293E+00
DAV:  20    -0.398782661762E+03   -0.20919E-04   -0.14836E-04  4156   0.312E-02    0.310E+00
DAV:  21    -0.398782740166E+03   -0.78404E-04   -0.17353E-05  3048   0.107E-02    0.317E+00
DAV:  22    -0.398782046994E+03    0.69317E-03   -0.50720E-04  3348   0.763E-02    0.217E+00
DAV:  23    -0.398783128166E+03   -0.10812E-02   -0.94026E-03  3272   0.258E-01    0.263E+00
DAV:  24    -0.398782346260E+03    0.78191E-03   -0.21947E-03  3100   0.131E-01    0.197E+00
DAV:  25    -0.398782274301E+03    0.71959E-04   -0.53453E-04  3540   0.564E-02    0.208E+00
DAV:  26    -0.398781945144E+03    0.32916E-03   -0.79564E-04  3056   0.803E-02    0.137E+00
DAV:  27    -0.398781978286E+03   -0.33141E-04   -0.65378E-04  3424   0.548E-02    0.857E-01
DAV:  28    -0.398782048230E+03   -0.69944E-04   -0.88601E-05  3608   0.274E-02    0.701E-01
DAV:  29    -0.398782103128E+03   -0.54898E-04   -0.96323E-05  3620   0.279E-02    0.690E-01
DAV:  30    -0.398782077651E+03    0.25476E-04   -0.17522E-05  2668   0.131E-02    0.726E-01
DAV:  31    -0.398782044732E+03    0.32919E-04   -0.13520E-05  2520   0.904E-03    0.673E-01
DAV:  32    -0.398781990723E+03    0.54009E-04   -0.31652E-05  3068   0.139E-02    0.501E-01
DAV:  33    -0.398781983887E+03    0.68367E-05   -0.95537E-06  1956   0.814E-03    0.393E-01
DAV:  34    -0.398781971750E+03    0.12137E-04   -0.50169E-06  1844   0.653E-03    0.315E-01
DAV:  35    -0.398781965557E+03    0.61928E-05   -0.44772E-06  1600   0.516E-03    0.272E-01
DAV:  36    -0.398781961416E+03    0.41412E-05   -0.17524E-06  1564   0.389E-03
   1 F= -.39878196E+03 E0= -.39878196E+03  d E =-.545292E-28
  in kB      50.06117    49.21522    50.13303     0.00000     0.00000     0.00000
  external pressure =       49.80 kB  Pullay stress =        0.00 kB

Hg at 5 GPa, as DFT relaxed it:
I4/mmm; a 4.020, b 4.020, c 2.773, α 90.0, β 90.0, γ 90.0
Hg 2a 0.000 0.000 0.000
Hg has 10 neighbours at 2.77–3.16 Å.

VASP's OSZICAR for Hg at 5 GPa, and the stress from its OUTCAR, to which the script adds a correction for the finite basis (the Pulay stress):
       N       E                     dE             d eps       ncg     rms          rms(c)
DAV:   1    -0.486532161943E+02   -0.48653E+02   -0.28349E-01 32802   0.932E+00    0.148E+00
DAV:   2    -0.486358725920E+02    0.17344E-01   -0.31898E-02 37306   0.319E+00    0.977E-01
DAV:   3    -0.486351891280E+02    0.68346E-03   -0.33728E-03 36629   0.666E-01    0.412E-01
DAV:   4    -0.486350328005E+02    0.15633E-03   -0.22171E-04 30127   0.269E-01    0.900E-02
DAV:   5    -0.486350153220E+02    0.17478E-04   -0.20061E-05 33913   0.454E-02    0.153E-02
DAV:   6    -0.486350169775E+02   -0.16555E-05   -0.11244E-06 29760   0.806E-03    0.726E-03
DAV:   7    -0.486350185655E+02   -0.15879E-05   -0.26309E-07 22802   0.489E-03    0.194E-03
DAV:   8    -0.486350187415E+02   -0.17609E-06   -0.18067E-08 18321   0.190E-03
   1 F= -.48635019E+02 E0= -.48634320E+02  d E =-.139656E-02
  in kB      32.78261    32.78261    75.00331     0.00000    -0.00000     0.00000
  external pressure =       46.86 kB  Pullay stress =        0.00 kB
